# Powder patterns and thermal motion: YbTi6CoSbAuF36, polymorph F2

DFT here is VASP in r²SCAN+rVV10.

The nominal charges in YbTi6CoSbAuF36 are Yb +3, Ti +4, Co +3, Sb +3, Au +3 and F -1.

Conventional cell of polymorph F2 at 300 K, from DFT's static cell and the learned potential's expansion by zero-point and thermal motion together
Polymorph F2's values are those of ordering F2-1 (P1, 46 atoms) alone. It stands for 100% of the weight at 300 K, which is its own and that of any other orderings that weren't calculated and are assigned to it. It is periodic, so disorder among the sites isn't included.
| Space group | a (Å) | b | c | α (°) | β | γ |
| --- | --- | --- | --- | --- | --- | --- |
| P1 | 5.369 | 11.137 | 11.661 | 82.8 | 86.2 | 76.3 |

Its highest X-ray peaks from 2θ = 3.1° to 70°, simulated for a wavelength of 1.5406 Å and lines 0.12° wide, each given by the reflection that adds the most at its top
| h k l | d (Å) | 2θ (°) | Peak's height (highest = 100) |
| --- | --- | --- | --- |
| 0 1 0 | 10.752 | 8.22 | 72 |
| 0 1 −1 | 7.461 | 11.85 | 58 |
| 0 2 0 | 5.376 | 16.48 | 66 |
| 0 2 1 | 5.101 | 17.37 | 61 |
| 1 2 −1 | 3.852 | 23.07 | 65 |
| 1 1 −2 | 3.692 | 24.08 | 100 |

Mean square displacements in F2 at 300 K, in the learned potential (Å²)
| F | Ti | Co | Sb | Yb | Au |
| --- | --- | --- | --- | --- | --- |
| 0.0260 | 0.0124 | 0.0111 | 0.0144 | 0.0120 | 0.0132 |

Limits and warnings
Texture, absorption, anomalous scattering and diffuse scattering are left out.
The peaks' angles have no error bar, since the learned potential's relaxed structure is too far from DFT's for their lines to be compared.
Each ordering is periodic, so lines that come only from its order would be weaker, broader or absent in a disordered sample.
The neutron pattern is the nuclei's alone, with no magnetic lines.
For these phonons DFT's structure of F2 was relaxed afresh in the learned potential, which changed it by 3.1% in volume and up to 0.32 Å in an atom's place. Only the thermal motion and expansion come from the result, which can differ from the search's structure too.
With the force constants interpolated between the supercell's own wave vectors, F2 has imaginary modes down to 0.13i THz, which are left out of any sum that meets them. At q = (0, 0, 1/6) in the conventional cell's reciprocal axes, interpolation gives 0.13i THz, and a supercell that holds that wave vector gives 0.20 THz. So that mode is an artefact of the interpolation.
In F2 73% of the rms force at 600 K isn't harmonic, so its values at that temperature and above are rough.
No separate long-range electric term is added to the phonons, so the splitting of longitudinal from transverse optical modes is missing at Γ and rough near it.
Fluorescence from Co would raise the background at this wavelength (copper Kα₁).
